# A search for the first reaction for F1-1: K6Rb6Tl6Hg7Au7F32

Its self-consistent runs, the preliminary ones and those for corrections included. Energies and band edges depend on the program, functional, cutoff and k-points
| Program | Functional | Cutoff (eV) | Cell | Å³/atom | k-points | Energy (eV) | Pressure (GPa) | Largest force (eV/Å) |
| --- | --- | --- | --- | --- | --- | --- | --- | --- |
| VASP | r2scan+rvv10 (spin) | 500 | Hg10Au12 | 20.494 | 6 | −1080.06531 |  | 0.0556 |
| VASP | r2scan+rvv10 | 600 | Hg10Au12 | 19.959 | 6 | −1080.37821 | 0.065 | 0.0091 |
| VASP | r2scan+rvv10 (spin) | 500 | Hg10Au12 | 19.959 | 15 | −1080.23804 |  | 0.0231 |
| VASP | r2scan+rvv10 | 500 | Hg10Au12 | 19.959 | 15 | −1080.23803 |  | 0.0203 |
| VASP | r2scan+rvv10 | 600 | Hg10Au12 | 19.959 | 21 | −1080.43556 | 0.022 | 0.0269 |
| VASP | r2scan+rvv10 (spin) | 500 | Hg2F2 | 18.699 | 12 | −108.46043 |  | 0.0770 |
| VASP | r2scan+rvv10 | 600 | Hg2F2 | 17.848 | 9 | −108.48273 | −0.116 | 0.0014 |
| VASP | r2scan+rvv10 | 600 | Hg2F2 | 17.848 | 34 | −108.48373 | 0.029 | 0.0025 |
| VASP | r2scan+rvv10 (spin) | 500 | Tl4F4 | 21.584 | 12 | −236.75973 |  | 0.0408 |
| VASP | r2scan+rvv10 | 600 | Tl4F4 | 20.552 | 10 | −236.77551 | −0.010 | 0.0044 |
| VASP | r2scan+rvv10 | 600 | Tl4F4 | 20.552 | 30 | −236.77499 | −0.029 | 0.0035 |
| VASP | r2scan+rvv10 (spin) | 500 | K8Tl4F20 | 15.714 | 6 | −416.19627 |  | 0.0569 |
| VASP | r2scan+rvv10 | 600 | K8Tl4F20 | 15.334 | 5 | −416.13934 | 0.049 | 0.0068 |
| VASP | r2scan+rvv10 | 600 | K8Tl4F20 | 15.334 | 16 | −416.14066 | 0.013 | 0.0072 |
| VASP | r2scan+rvv10 (spin) | 500 | K2Rb4Tl2F12 | 19.574 | 8 | −272.55321 |  | 0.0869 |
| VASP | r2scan+rvv10 | 600 | K2Rb4Tl2F12 | 19.142 | 5 | −272.49736 | −0.005 | 0.0040 |
| VASP | r2scan+rvv10 | 600 | K2Rb4Tl2F12 | 19.142 | 22 | −272.49731 | 0.004 | 0.0039 |
| VASP | r2scan+rvv10 (spin) | 500 | Ca10F5 | 28.522 | 6 | −161.09037 |  | 0.1512 |
| VASP | r2scan+rvv10 (spin) | 600 | Ca10F5 | 28.144 | 13 | −161.16097 | 0.002 | 0.0223 |
| VASP | r2scan+rvv10 | 500 | Ca10F5 | 28.144 | 21 | −160.84767 |  | 0.0899 |
| VASP | r2scan+rvv10 (spin) | 500 | Ca10F5 | 28.144 | 21 | −161.13119 |  | 0.0379 |
| VASP | r2scan+rvv10 (spin) | 600 | Ca10F5 | 28.144 | 36 | −161.15311 | −0.016 | 0.0387 |
| VASP | r2scan+rvv10 (spin) | 500 | Ca2F6 | 11.819 | 18 | −65.28829 |  | 0.0969 |
| VASP | r2scan+rvv10 (spin) | 600 | Ca2F6 | 11.754 | 32 | −65.27925 | −0.020 | 0.0066 |
| VASP | r2scan+rvv10 | 500 | Ca2F6 | 11.754 | 48 | −65.31796 |  | 0.0132 |
| VASP | r2scan+rvv10 (spin) | 500 | Ca2F6 | 11.754 | 48 | −65.28390 |  | 0.0110 |
| VASP | r2scan+rvv10 (spin) | 500 | Ca2F6 | 11.754 | 48 | −65.28541 |  | 0.0081 |
| VASP | r2scan+rvv10 (spin) | 500 | Ca2F6 | 11.754 | 48 | −65.31796 |  | 0.0141 |
| VASP | r2scan+rvv10 (spin) | 500 | Ca4F12 | 11.754 | 42 | −130.63603 |  | 0.0121 |
| VASP | r2scan+rvv10 (spin) | 500 | Ca2F6 | 11.754 | 53 | −65.28646 |  | 0.0108 |
| VASP | r2scan+rvv10 (spin) | 500 | Ca4F12 | 11.754 | 28 | −130.64431 |  | 0.0169 |
| VASP | r2scan+rvv10 | 600 | Ca2F6 | 11.754 | 138 | −65.28955 | −0.598 | 0.0094 |
| VASP | r2scan+rvv10 (spin) | 500 | Ca1F2 | 13.533 | 10 | −30.16720 |  | 0.0000 |
| VASP | r2scan+rvv10 | 600 | Ca1F2 | 13.219 | 8 | −30.17697 | 0.034 | 0.0000 |
| VASP | r2scan+rvv10 | 600 | Ca1F2 | 13.219 | 29 | −30.17707 | 0.015 | 0.0000 |
| VASP | r2scan+rvv10 (spin) | 500 | Ca4F8 | 12.305 | 12 | −120.42224 |  | 0.0464 |
| VASP | r2scan+rvv10 | 600 | Ca4F8 | 12.062 | 10 | −120.42164 | −0.067 | 0.0078 |
| VASP | r2scan+rvv10 | 600 | Ca4F8 | 12.062 | 36 | −120.42181 | −0.007 | 0.0057 |
| VASP | r2scan+rvv10 (spin) | 500 | Ca2F4 | 15.940 | 12 | −59.77253 |  | 0.0643 |
| VASP | r2scan+rvv10 | 600 | Ca2F4 | 15.615 | 9 | −59.76114 | 0.025 | 0.0021 |
| VASP | r2scan+rvv10 | 600 | Ca2F4 | 15.615 | 33 | −59.76117 | 0.016 | 0.0021 |
| VASP | r2scan+rvv10 (spin) | 500 | Rb1Ca1F3 | 17.588 | 8 | −54.77067 |  | 0.0000 |
| VASP | r2scan+rvv10 | 600 | Rb1Ca1F3 | 17.333 | 6 | −54.78184 | −0.008 | 0.0000 |
| VASP | r2scan+rvv10 | 600 | Rb1Ca1F3 | 17.333 | 19 | −54.78236 | −0.062 | 0.0000 |
| VASP | r2scan+rvv10 (spin) | 500 | K4Ca4F12 | 16.592 | 8 | −188.10793 |  | 0.0539 |
| VASP | r2scan+rvv10 | 600 | K4Ca4F12 | 16.244 | 8 | −188.16595 | −0.055 | 0.0048 |
| VASP | r2scan+rvv10 | 600 | K4Ca4F12 | 16.244 | 20 | −188.16921 | 0.037 | 0.0046 |
